# Tests for magnetic moments: CsRbZn3AuH9

The nominal charges in CsRbZn3AuH9 are Cs +1, Rb +1, Zn +2, Au +1 and H -1.

Our DFT code, spin-polarised r²SCAN, polymorph S148, seeded moments: parallel (some lines and columns)
Crystal: 30 atoms, lattice volume = 493.149 Å³
Starting moments: Σ|m| = 30 μB on 30 of 30 sites
SCF iter   1: F=-63663.827252 eV  dr2=9.36e2  M=9.598 μB ∫|m|=9.731 μB
SCF iter   2: F=-64487.240539 eV  dr2=2.41e1  M=1.000 μB ∫|m|=2.774 μB
SCF iter  10: F=-64499.947643 eV  dr2=2.15e-4  M=0.000 μB ∫|m|=0.036 μB
SCF iter  19: F=-64499.948202 eV  dr2=6.65e-10  M=0.000 μB ∫|m|=0.000 μB
SCF converged after 19 iterations
Magnetization: 0.0000 μB (82.0000 up, 82.0000 down)
Absolute magnetization: 0.0000 μB (∫|ρ↑−ρ↓|, with the PAW one-centre terms)
E sigma→0 (E₀):  -64499.948202 eV

Our DFT code, spin-polarised r²SCAN, polymorph S148, seeded moments: opposed 1 (some lines and columns)
Crystal: 30 atoms, lattice volume = 493.149 Å³
Starting moments: Σ|m| = 30 μB on 30 of 30 sites
SCF iter   1: F=-63737.513772 eV  dr2=8.59e2  M=1.323 μB ∫|m|=7.109 μB
SCF iter   2: F=-64487.843509 eV  dr2=2.27e1  M=-0.127 μB ∫|m|=3.867 μB
SCF iter  10: F=-64499.946173 eV  dr2=3.34e-3  M=0.000 μB ∫|m|=0.083 μB
SCF iter  19: F=-64499.948202 eV  dr2=1.23e-9  M=0.000 μB ∫|m|=0.000 μB
SCF converged after 19 iterations
Magnetization: 0.0000 μB (82.0000 up, 82.0000 down)
Absolute magnetization: 0.0001 μB (∫|ρ↑−ρ↓|, with the PAW one-centre terms)
E sigma→0 (E₀):  -64499.948202 eV

Our DFT code, spin-polarised r²SCAN, polymorph S148, seeded moments: opposed 2 (some lines and columns)
Crystal: 30 atoms, lattice volume = 493.149 Å³
Starting moments: Σ|m| = 30 μB on 30 of 30 sites
SCF iter   1: F=-63709.744631 eV  dr2=8.88e2  M=-1.615 μB ∫|m|=7.671 μB
SCF iter   2: F=-64487.837869 eV  dr2=2.29e1  M=-0.086 μB ∫|m|=3.304 μB
SCF iter  10: F=-64499.946292 eV  dr2=3.65e-3  M=0.000 μB ∫|m|=0.066 μB
SCF iter  19: F=-64499.948202 eV  dr2=1.10e-9  M=0.000 μB ∫|m|=0.000 μB
SCF converged after 19 iterations
Magnetization: 0.0000 μB (82.0000 up, 82.0000 down)
Absolute magnetization: 0.0001 μB (∫|ρ↑−ρ↓|, with the PAW one-centre terms)
E sigma→0 (E₀):  -64499.948202 eV

Our DFT code, spin-polarised r²SCAN, polymorph S34, seeded moments: parallel (some lines and columns)
Crystal: 30 atoms, lattice volume = 494.318 Å³
Starting moments: Σ|m| = 30 μB on 30 of 30 sites
SCF iter   1: F=-63596.210186 eV  dr2=1.01e3  M=9.823 μB ∫|m|=9.981 μB
SCF iter   2: F=-64488.026000 eV  dr2=2.36e1  M=1.000 μB ∫|m|=2.808 μB
SCF iter  10: F=-64500.014190 eV  dr2=2.41e-4  M=0.000 μB ∫|m|=0.035 μB
SCF iter  19: F=-64500.014717 eV  dr2=2.88e-10  M=0.000 μB ∫|m|=0.000 μB
SCF converged after 19 iterations
Magnetization: 0.0000 μB (82.0000 up, 82.0000 down)
Absolute magnetization: 0.0000 μB (∫|ρ↑−ρ↓|, with the PAW one-centre terms)
E sigma→0 (E₀):  -64500.014717 eV

Our DFT code, spin-polarised r²SCAN, polymorph S34, seeded moments: opposed 1 (some lines and columns)
Crystal: 30 atoms, lattice volume = 494.318 Å³
Starting moments: Σ|m| = 30 μB on 30 of 30 sites
SCF iter   1: F=-63625.520002 eV  dr2=9.77e2  M=0.818 μB ∫|m|=6.863 μB
SCF iter   2: F=-64488.555521 eV  dr2=2.22e1  M=-0.159 μB ∫|m|=3.862 μB
SCF iter  10: F=-64500.013782 eV  dr2=2.07e-3  M=0.000 μB ∫|m|=0.025 μB
SCF iter  19: F=-64500.014717 eV  dr2=2.35e-9  M=0.000 μB ∫|m|=0.000 μB
SCF converged after 19 iterations
Magnetization: 0.0000 μB (82.0000 up, 82.0000 down)
Absolute magnetization: 0.0000 μB (∫|ρ↑−ρ↓|, with the PAW one-centre terms)
E sigma→0 (E₀):  -64500.014717 eV

Our DFT code, spin-polarised r²SCAN, polymorph S34, seeded moments: opposed 2 (some lines and columns)
Crystal: 30 atoms, lattice volume = 494.318 Å³
Starting moments: Σ|m| = 30 μB on 30 of 30 sites
SCF iter   1: F=-63609.392347 eV  dr2=9.94e2  M=0.178 μB ∫|m|=7.200 μB
SCF iter   2: F=-64487.826129 eV  dr2=2.31e1  M=0.025 μB ∫|m|=3.614 μB
SCF iter  10: F=-64500.013936 eV  dr2=1.54e-3  M=0.000 μB ∫|m|=0.026 μB
SCF iter  19: F=-64500.014717 eV  dr2=1.17e-9  M=0.000 μB ∫|m|=0.000 μB
SCF converged after 19 iterations
Magnetization: 0.0000 μB (82.0000 up, 82.0000 down)
Absolute magnetization: 0.0001 μB (∫|ρ↑−ρ↓|, with the PAW one-centre terms)
E sigma→0 (E₀):  -64500.014717 eV

Our DFT code, spin-polarised r²SCAN, polymorph F1 (state F1-1), seeded moments: parallel (some lines and columns)
Crystal: 60 atoms, lattice volume = 940.978 Å³
Starting moments: Σ|m| = 60 μB on 60 of 60 sites
SCF iter   1: F=-127084.795486 eV  dr2=2.14e3  M=19.733 μB ∫|m|=19.892 μB
SCF iter   2: F=-128973.348757 eV  dr2=5.06e1  M=1.549 μB ∫|m|=5.575 μB
SCF iter  10: F=-129000.324537 eV  dr2=4.34e-3  M=0.000 μB ∫|m|=0.036 μB
SCF iter  19: F=-129000.325689 eV  dr2=1.97e-9  M=0.000 μB ∫|m|=0.000 μB
SCF converged after 19 iterations
Magnetization: 0.0000 μB (164.0000 up, 164.0000 down)
Absolute magnetization: 0.0000 μB (∫|ρ↑−ρ↓|, with the PAW one-centre terms)
E sigma→0 (E₀):  -129000.325689 eV

Our DFT code, spin-polarised r²SCAN, polymorph F1 (state F1-1), seeded moments: opposed 1 (some lines and columns)
Crystal: 60 atoms, lattice volume = 940.978 Å³
Starting moments: Σ|m| = 60 μB on 60 of 60 sites
SCF iter   1: F=-127120.334603 eV  dr2=2.10e3  M=-0.248 μB ∫|m|=14.795 μB
SCF iter   2: F=-128973.536911 eV  dr2=4.90e1  M=0.310 μB ∫|m|=7.550 μB
SCF iter  11: F=-129000.324894 eV  dr2=2.53e-3  M=0.000 μB ∫|m|=0.056 μB
SCF iter  20: F=-129000.325689 eV  dr2=1.49e-9  M=0.000 μB ∫|m|=0.000 μB
SCF converged after 20 iterations
Magnetization: 0.0000 μB (164.0000 up, 164.0000 down)
Absolute magnetization: 0.0000 μB (∫|ρ↑−ρ↓|, with the PAW one-centre terms)
E sigma→0 (E₀):  -129000.325689 eV

Our DFT code, spin-polarised r²SCAN, polymorph F1 (state F1-1), seeded moments: opposed 2 (some lines and columns)
Crystal: 60 atoms, lattice volume = 940.978 Å³
Starting moments: Σ|m| = 60 μB on 60 of 60 sites
SCF iter   1: F=-127091.559988 eV  dr2=2.13e3  M=1.115 μB ∫|m|=16.074 μB
SCF iter   2: F=-128973.636803 eV  dr2=4.90e1  M=0.531 μB ∫|m|=6.879 μB
SCF iter  10: F=-129000.324287 eV  dr2=4.92e-3  M=0.000 μB ∫|m|=0.055 μB
SCF iter  19: F=-129000.325689 eV  dr2=3.90e-9  M=0.000 μB ∫|m|=0.000 μB
SCF converged after 19 iterations
Magnetization: 0.0000 μB (164.0000 up, 164.0000 down)
Absolute magnetization: 0.0001 μB (∫|ρ↑−ρ↓|, with the PAW one-centre terms)
E sigma→0 (E₀):  -129000.325689 eV

Our DFT code, spin-polarised r²SCAN, polymorph S11, seeded moments: parallel (some lines and columns)
Crystal: 60 atoms, lattice volume = 953.795 Å³
Starting moments: Σ|m| = 60 μB on 60 of 60 sites
SCF iter   1: F=-127111.257790 eV  dr2=2.11e3  M=19.519 μB ∫|m|=19.711 μB
SCF iter   2: F=-128975.334339 eV  dr2=4.86e1  M=1.302 μB ∫|m|=5.703 μB
SCF iter  10: F=-129000.328962 eV  dr2=5.81e-3  M=0.000 μB ∫|m|=0.044 μB
SCF iter  19: F=-129000.330904 eV  dr2=3.64e-9  M=0.000 μB ∫|m|=0.000 μB
SCF converged after 19 iterations
Magnetization: 0.0000 μB (164.0000 up, 164.0000 down)
Absolute magnetization: 0.0001 μB (∫|ρ↑−ρ↓|, with the PAW one-centre terms)
E sigma→0 (E₀):  -129000.330904 eV

Our DFT code, spin-polarised r²SCAN, polymorph S11, seeded moments: opposed 1 (some lines and columns)
Crystal: 60 atoms, lattice volume = 953.795 Å³
Starting moments: Σ|m| = 60 μB on 60 of 60 sites
SCF iter   1: F=-127132.154795 eV  dr2=2.09e3  M=-0.199 μB ∫|m|=14.705 μB
SCF iter   2: F=-128975.455860 eV  dr2=4.70e1  M=0.035 μB ∫|m|=7.510 μB
SCF iter  11: F=-129000.330796 eV  dr2=1.23e-4  M=0.000 μB ∫|m|=0.042 μB
SCF iter  20: F=-129000.330904 eV  dr2=2.85e-10  M=0.000 μB ∫|m|=0.000 μB
SCF converged after 20 iterations
Magnetization: 0.0000 μB (164.0000 up, 164.0000 down)
Absolute magnetization: 0.0000 μB (∫|ρ↑−ρ↓|, with the PAW one-centre terms)
E sigma→0 (E₀):  -129000.330904 eV

Our DFT code, spin-polarised r²SCAN, polymorph S11, seeded moments: opposed 2 (some lines and columns)
Crystal: 60 atoms, lattice volume = 953.795 Å³
Starting moments: Σ|m| = 60 μB on 60 of 60 sites
SCF iter   1: F=-127122.927229 eV  dr2=2.09e3  M=-3.089 μB ∫|m|=14.994 μB
SCF iter   2: F=-128975.106735 eV  dr2=4.75e1  M=-0.037 μB ∫|m|=6.811 μB
SCF iter  10: F=-129000.329449 eV  dr2=3.71e-3  M=0.000 μB ∫|m|=0.042 μB
SCF iter  19: F=-129000.330904 eV  dr2=2.92e-9  M=0.000 μB ∫|m|=0.000 μB
SCF converged after 19 iterations
Magnetization: 0.0000 μB (164.0000 up, 164.0000 down)
Absolute magnetization: 0.0001 μB (∫|ρ↑−ρ↓|, with the PAW one-centre terms)
E sigma→0 (E₀):  -129000.330904 eV

Our DFT code, spin-polarised r²SCAN, polymorph S12, seeded moments: parallel (some lines and columns)
Crystal: 60 atoms, lattice volume = 931.497 Å³
Starting moments: Σ|m| = 60 μB on 60 of 60 sites
SCF iter   1: F=-127118.648776 eV  dr2=2.10e3  M=18.990 μB ∫|m|=19.150 μB
SCF iter   2: F=-128972.962634 eV  dr2=5.12e1  M=1.501 μB ∫|m|=5.554 μB
SCF iter  10: F=-129000.146144 eV  dr2=3.98e-3  M=0.000 μB ∫|m|=0.045 μB
SCF iter  19: F=-129000.147606 eV  dr2=3.58e-9  M=0.000 μB ∫|m|=0.000 μB
SCF converged after 19 iterations
Magnetization: 0.0000 μB (164.0000 up, 164.0000 down)
Absolute magnetization: 0.0000 μB (∫|ρ↑−ρ↓|, with the PAW one-centre terms)
E sigma→0 (E₀):  -129000.147606 eV

Our DFT code, spin-polarised r²SCAN, polymorph S12, seeded moments: opposed 1 (some lines and columns)
Crystal: 60 atoms, lattice volume = 931.497 Å³
Starting moments: Σ|m| = 60 μB on 60 of 60 sites
SCF iter   1: F=-127157.976109 eV  dr2=2.06e3  M=0.454 μB ∫|m|=13.749 μB
SCF iter   2: F=-128972.841965 eV  dr2=4.99e1  M=-0.028 μB ∫|m|=7.501 μB
SCF iter  11: F=-129000.146599 eV  dr2=1.52e-3  M=0.000 μB ∫|m|=0.044 μB
SCF iter  20: F=-129000.147606 eV  dr2=1.07e-9  M=0.000 μB ∫|m|=0.000 μB
SCF converged after 20 iterations
Magnetization: 0.0000 μB (164.0000 up, 164.0000 down)
Absolute magnetization: 0.0000 μB (∫|ρ↑−ρ↓|, with the PAW one-centre terms)
E sigma→0 (E₀):  -129000.147606 eV

Our DFT code, spin-polarised r²SCAN, polymorph S12, seeded moments: opposed 2 (some lines and columns)
Crystal: 60 atoms, lattice volume = 931.497 Å³
Starting moments: Σ|m| = 60 μB on 60 of 60 sites
SCF iter   1: F=-127130.525732 eV  dr2=2.09e3  M=-1.947 μB ∫|m|=14.977 μB
SCF iter   2: F=-128972.794459 eV  dr2=5.03e1  M=0.049 μB ∫|m|=6.660 μB
SCF iter  10: F=-129000.146117 eV  dr2=4.10e-3  M=0.000 μB ∫|m|=0.038 μB
SCF iter  18: F=-129000.147606 eV  dr2=6.91e-9  M=0.000 μB ∫|m|=0.000 μB
SCF converged after 18 iterations
Magnetization: 0.0000 μB (164.0000 up, 164.0000 down)
Absolute magnetization: 0.0001 μB (∫|ρ↑−ρ↓|, with the PAW one-centre terms)
E sigma→0 (E₀):  -129000.147606 eV

Our DFT code, spin-polarised r²SCAN, polymorph S7, seeded moments: parallel (some lines and columns)
Crystal: 60 atoms, lattice volume = 954.733 Å³
Starting moments: Σ|m| = 60 μB on 60 of 60 sites
SCF iter   1: F=-127215.036284 eV  dr2=2.00e3  M=19.937 μB ∫|m|=20.126 μB
SCF iter   2: F=-128976.063814 eV  dr2=4.76e1  M=1.232 μB ∫|m|=5.793 μB
SCF iter  10: F=-129000.390253 eV  dr2=2.63e-3  M=0.000 μB ∫|m|=0.036 μB
SCF iter  19: F=-129000.391354 eV  dr2=2.10e-9  M=0.000 μB ∫|m|=0.000 μB
SCF converged after 19 iterations
Magnetization: 0.0000 μB (164.0000 up, 164.0000 down)
Absolute magnetization: 0.0000 μB (∫|ρ↑−ρ↓|, with the PAW one-centre terms)
E sigma→0 (E₀):  -129000.391354 eV

Our DFT code, spin-polarised r²SCAN, polymorph S7, seeded moments: opposed 1 (some lines and columns)
Crystal: 60 atoms, lattice volume = 954.733 Å³
Starting moments: Σ|m| = 60 μB on 60 of 60 sites
SCF iter   1: F=-127221.546144 eV  dr2=1.99e3  M=-0.439 μB ∫|m|=14.837 μB
SCF iter   2: F=-128975.957766 eV  dr2=4.63e1  M=0.036 μB ∫|m|=7.507 μB
SCF iter  10: F=-129000.390294 eV  dr2=8.28e-4  M=0.000 μB ∫|m|=0.088 μB
SCF iter  19: F=-129000.391354 eV  dr2=8.32e-10  M=0.000 μB ∫|m|=0.000 μB
SCF converged after 19 iterations
Magnetization: 0.0000 μB (164.0000 up, 164.0000 down)
Absolute magnetization: 0.0001 μB (∫|ρ↑−ρ↓|, with the PAW one-centre terms)
E sigma→0 (E₀):  -129000.391354 eV

Our DFT code, spin-polarised r²SCAN, polymorph S7, seeded moments: opposed 2 (some lines and columns)
Crystal: 60 atoms, lattice volume = 954.733 Å³
Starting moments: Σ|m| = 60 μB on 60 of 60 sites
SCF iter   1: F=-127237.658762 eV  dr2=1.97e3  M=-0.503 μB ∫|m|=14.330 μB
SCF iter   2: F=-128975.705973 eV  dr2=4.67e1  M=-0.330 μB ∫|m|=7.239 μB
SCF iter  10: F=-129000.390167 eV  dr2=7.45e-4  M=0.000 μB ∫|m|=0.101 μB
SCF iter  19: F=-129000.391354 eV  dr2=1.02e-9  M=0.000 μB ∫|m|=0.000 μB
SCF converged after 19 iterations
Magnetization: 0.0000 μB (164.0000 up, 164.0000 down)
Absolute magnetization: 0.0001 μB (∫|ρ↑−ρ↓|, with the PAW one-centre terms)
E sigma→0 (E₀):  -129000.391354 eV

Our DFT code, spin-polarised r²SCAN, polymorph S19, seeded moments: parallel (some lines and columns)
Crystal: 60 atoms, lattice volume = 943.510 Å³
Starting moments: Σ|m| = 60 μB on 60 of 60 sites
SCF iter   1: F=-127104.651770 eV  dr2=2.12e3  M=18.944 μB ∫|m|=19.124 μB
SCF iter   2: F=-128973.823312 eV  dr2=5.03e1  M=1.537 μB ∫|m|=5.587 μB
SCF iter  10: F=-129000.177280 eV  dr2=3.63e-3  M=0.000 μB ∫|m|=0.036 μB
SCF iter  18: F=-129000.178639 eV  dr2=1.21e-8  M=0.000 μB ∫|m|=0.000 μB
SCF converged after 18 iterations
Magnetization: 0.0000 μB (164.0000 up, 164.0000 down)
Absolute magnetization: 0.0001 μB (∫|ρ↑−ρ↓|, with the PAW one-centre terms)
E sigma→0 (E₀):  -129000.178639 eV

Our DFT code, spin-polarised r²SCAN, polymorph S19, seeded moments: opposed 1 (some lines and columns)
Crystal: 60 atoms, lattice volume = 943.510 Å³
Starting moments: Σ|m| = 60 μB on 60 of 60 sites
SCF iter   1: F=-127154.499230 eV  dr2=2.06e3  M=-0.216 μB ∫|m|=14.577 μB
SCF iter   2: F=-128973.717115 eV  dr2=4.90e1  M=0.064 μB ∫|m|=7.396 μB
SCF iter  10: F=-129000.177461 eV  dr2=6.72e-4  M=0.000 μB ∫|m|=0.097 μB
SCF iter  19: F=-129000.178639 eV  dr2=1.09e-9  M=0.000 μB ∫|m|=0.000 μB
SCF converged after 19 iterations
Magnetization: 0.0000 μB (164.0000 up, 164.0000 down)
Absolute magnetization: 0.0001 μB (∫|ρ↑−ρ↓|, with the PAW one-centre terms)
E sigma→0 (E₀):  -129000.178639 eV

Our DFT code, spin-polarised r²SCAN, polymorph S19, seeded moments: opposed 2 (some lines and columns)
Crystal: 60 atoms, lattice volume = 943.510 Å³
Starting moments: Σ|m| = 60 μB on 60 of 60 sites
SCF iter   1: F=-127132.302524 eV  dr2=2.09e3  M=-2.586 μB ∫|m|=14.506 μB
SCF iter   2: F=-128973.748536 eV  dr2=4.92e1  M=0.168 μB ∫|m|=6.985 μB
SCF iter  10: F=-129000.177579 eV  dr2=6.04e-4  M=0.000 μB ∫|m|=0.087 μB
SCF iter  19: F=-129000.178639 eV  dr2=9.16e-10  M=0.000 μB ∫|m|=0.000 μB
SCF converged after 19 iterations
Magnetization: 0.0000 μB (164.0000 up, 164.0000 down)
Absolute magnetization: 0.0001 μB (∫|ρ↑−ρ↓|, with the PAW one-centre terms)
E sigma→0 (E₀):  -129000.178639 eV

Our DFT code, spin-polarised r²SCAN, polymorph S20, seeded moments: parallel (some lines and columns)
Crystal: 60 atoms, lattice volume = 947.465 Å³
Starting moments: Σ|m| = 60 μB on 60 of 60 sites
SCF iter   1: F=-127092.500421 eV  dr2=2.13e3  M=18.318 μB ∫|m|=18.532 μB
SCF iter   2: F=-128974.710432 eV  dr2=4.92e1  M=1.502 μB ∫|m|=5.621 μB
SCF iter  10: F=-129000.220586 eV  dr2=4.32e-3  M=0.000 μB ∫|m|=0.037 μB
SCF iter  19: F=-129000.221863 eV  dr2=2.58e-9  M=0.000 μB ∫|m|=0.000 μB
SCF converged after 19 iterations
Magnetization: 0.0000 μB (164.0000 up, 164.0000 down)
Absolute magnetization: 0.0000 μB (∫|ρ↑−ρ↓|, with the PAW one-centre terms)
E sigma→0 (E₀):  -129000.221863 eV

Our DFT code, spin-polarised r²SCAN, polymorph S20, seeded moments: opposed 1 (some lines and columns)
Crystal: 60 atoms, lattice volume = 947.465 Å³
Starting moments: Σ|m| = 60 μB on 60 of 60 sites
SCF iter   1: F=-127137.197525 eV  dr2=2.08e3  M=-0.757 μB ∫|m|=13.937 μB
SCF iter   2: F=-128974.504187 eV  dr2=4.80e1  M=0.075 μB ∫|m|=7.545 μB
SCF iter  10: F=-129000.221073 eV  dr2=7.78e-4  M=0.000 μB ∫|m|=0.088 μB
SCF iter  19: F=-129000.221863 eV  dr2=9.90e-10  M=0.000 μB ∫|m|=0.000 μB
SCF converged after 19 iterations
Magnetization: 0.0000 μB (164.0000 up, 164.0000 down)
Absolute magnetization: 0.0001 μB (∫|ρ↑−ρ↓|, with the PAW one-centre terms)
E sigma→0 (E₀):  -129000.221863 eV

Our DFT code, spin-polarised r²SCAN, polymorph S20, seeded moments: opposed 2 (some lines and columns)
Crystal: 60 atoms, lattice volume = 947.465 Å³
Starting moments: Σ|m| = 60 μB on 60 of 60 sites
SCF iter   1: F=-127110.188755 eV  dr2=2.11e3  M=2.955 μB ∫|m|=14.706 μB
SCF iter   2: F=-128974.751233 eV  dr2=4.80e1  M=0.081 μB ∫|m|=6.827 μB
SCF iter  10: F=-129000.221085 eV  dr2=7.33e-4  M=0.000 μB ∫|m|=0.086 μB
SCF iter  19: F=-129000.221863 eV  dr2=9.56e-10  M=0.000 μB ∫|m|=0.000 μB
SCF converged after 19 iterations
Magnetization: 0.0000 μB (164.0000 up, 164.0000 down)
Absolute magnetization: 0.0001 μB (∫|ρ↑−ρ↓|, with the PAW one-centre terms)
E sigma→0 (E₀):  -129000.221863 eV

Our DFT code, spin-polarised r²SCAN, polymorph S201, seeded moments: parallel (some lines and columns)
Crystal: 60 atoms, lattice volume = 1005.316 Å³
Starting moments: Σ|m| = 60 μB on 60 of 60 sites
SCF iter   1: F=-127354.691277 eV  dr2=1.84e3  M=19.773 μB ∫|m|=20.063 μB
SCF iter   2: F=-128981.022459 eV  dr2=4.13e1  M=1.000 μB ∫|m|=5.791 μB
SCF iter  10: F=-129000.140470 eV  dr2=3.37e-4  M=0.000 μB ∫|m|=0.073 μB
SCF iter  19: F=-129000.140782 eV  dr2=5.52e-10  M=0.000 μB ∫|m|=0.000 μB
SCF converged after 19 iterations
Magnetization: 0.0000 μB (164.0000 up, 164.0000 down)
Absolute magnetization: 0.0000 μB (∫|ρ↑−ρ↓|, with the PAW one-centre terms)
E sigma→0 (E₀):  -129000.140782 eV

Our DFT code, spin-polarised r²SCAN, polymorph S201, seeded moments: opposed 1 (some lines and columns)
Crystal: 60 atoms, lattice volume = 1005.316 Å³
Starting moments: Σ|m| = 60 μB on 60 of 60 sites
SCF iter   1: F=-127463.985409 eV  dr2=1.73e3  M=0.929 μB ∫|m|=15.008 μB
SCF iter   2: F=-128979.907421 eV  dr2=4.06e1  M=-0.000 μB ∫|m|=7.642 μB
SCF iter  10: F=-129000.139657 eV  dr2=5.74e-4  M=0.000 μB ∫|m|=0.132 μB
SCF iter  19: F=-129000.140782 eV  dr2=8.99e-10  M=0.000 μB ∫|m|=0.000 μB
SCF converged after 19 iterations
Magnetization: 0.0000 μB (164.0000 up, 164.0000 down)
Absolute magnetization: 0.0001 μB (∫|ρ↑−ρ↓|, with the PAW one-centre terms)
E sigma→0 (E₀):  -129000.140782 eV

Our DFT code, spin-polarised r²SCAN, polymorph S201, seeded moments: opposed 2 (some lines and columns)
Crystal: 60 atoms, lattice volume = 1005.316 Å³
Starting moments: Σ|m| = 60 μB on 60 of 60 sites
SCF iter   1: F=-127398.905340 eV  dr2=1.80e3  M=3.634 μB ∫|m|=16.811 μB
SCF iter   2: F=-128980.435888 eV  dr2=4.06e1  M=0.159 μB ∫|m|=6.659 μB
SCF iter  10: F=-129000.140255 eV  dr2=1.22e-3  M=0.000 μB ∫|m|=0.074 μB
SCF iter  19: F=-129000.140782 eV  dr2=8.19e-10  M=0.000 μB ∫|m|=0.000 μB
SCF converged after 19 iterations
Magnetization: 0.0000 μB (164.0000 up, 164.0000 down)
Absolute magnetization: 0.0001 μB (∫|ρ↑−ρ↓|, with the PAW one-centre terms)
E sigma→0 (E₀):  -129000.140782 eV

Our DFT code, spin-polarised r²SCAN, polymorph S204, seeded moments: parallel (some lines and columns)
Crystal: 30 atoms, lattice volume = 502.021 Å³
Starting moments: Σ|m| = 30 μB on 30 of 30 sites
SCF iter   1: F=-63666.813011 eV  dr2=9.32e2  M=9.539 μB ∫|m|=9.707 μB
SCF iter   2: F=-64489.711245 eV  dr2=2.12e1  M=1.000 μB ∫|m|=2.822 μB
SCF iter  11: F=-64499.884811 eV  dr2=4.56e-5  M=0.000 μB ∫|m|=0.020 μB
SCF iter  20: F=-64499.884855 eV  dr2=9.69e-11  M=0.000 μB ∫|m|=0.000 μB
SCF converged after 20 iterations
Magnetization: 0.0000 μB (82.0000 up, 82.0000 down)
Absolute magnetization: 0.0000 μB (∫|ρ↑−ρ↓|, with the PAW one-centre terms)
E sigma→0 (E₀):  -64499.884855 eV

Our DFT code, spin-polarised r²SCAN, polymorph S204, seeded moments: opposed 1 (some lines and columns)
Crystal: 30 atoms, lattice volume = 502.021 Å³
Starting moments: Σ|m| = 30 μB on 30 of 30 sites
SCF iter   1: F=-63714.221951 eV  dr2=8.83e2  M=0.130 μB ∫|m|=7.255 μB
SCF iter   2: F=-64489.574283 eV  dr2=2.05e1  M=0.058 μB ∫|m|=3.826 μB
SCF iter  11: F=-64499.884754 eV  dr2=3.36e-4  M=0.000 μB ∫|m|=0.016 μB
SCF iter  20: F=-64499.884855 eV  dr2=4.23e-10  M=0.000 μB ∫|m|=0.000 μB
SCF converged after 20 iterations
Magnetization: 0.0000 μB (82.0000 up, 82.0000 down)
Absolute magnetization: 0.0000 μB (∫|ρ↑−ρ↓|, with the PAW one-centre terms)
E sigma→0 (E₀):  -64499.884855 eV

Our DFT code, spin-polarised r²SCAN, polymorph S204, seeded moments: opposed 2 (some lines and columns)
Crystal: 30 atoms, lattice volume = 502.021 Å³
Starting moments: Σ|m| = 30 μB on 30 of 30 sites
SCF iter   1: F=-63700.048190 eV  dr2=8.98e2  M=0.892 μB ∫|m|=7.848 μB
SCF iter   2: F=-64489.710825 eV  dr2=2.05e1  M=0.183 μB ∫|m|=3.570 μB
SCF iter  11: F=-64499.884797 eV  dr2=1.98e-4  M=0.000 μB ∫|m|=0.014 μB
SCF iter  20: F=-64499.884855 eV  dr2=1.34e-10  M=0.000 μB ∫|m|=0.000 μB
SCF converged after 20 iterations
Magnetization: 0.0000 μB (82.0000 up, 82.0000 down)
Absolute magnetization: 0.0001 μB (∫|ρ↑−ρ↓|, with the PAW one-centre terms)
E sigma→0 (E₀):  -64499.884855 eV

Our DFT code, spin-polarised r²SCAN, polymorph S32, seeded moments: parallel (some lines and columns)
Crystal: 60 atoms, lattice volume = 951.375 Å³
Starting moments: Σ|m| = 60 μB on 60 of 60 sites
SCF iter   1: F=-127059.872992 eV  dr2=2.16e3  M=19.875 μB ∫|m|=20.019 μB
SCF iter   2: F=-128973.822177 eV  dr2=5.04e1  M=1.500 μB ∫|m|=5.607 μB
SCF iter  10: F=-129000.227002 eV  dr2=7.24e-3  M=0.000 μB ∫|m|=0.082 μB
SCF iter  19: F=-129000.228971 eV  dr2=5.26e-9  M=0.000 μB ∫|m|=0.000 μB
SCF converged after 19 iterations
Magnetization: 0.0000 μB (164.0000 up, 164.0000 down)
Absolute magnetization: 0.0001 μB (∫|ρ↑−ρ↓|, with the PAW one-centre terms)
E sigma→0 (E₀):  -129000.228971 eV

Our DFT code, spin-polarised r²SCAN, polymorph S32, seeded moments: opposed 1 (some lines and columns)
Crystal: 60 atoms, lattice volume = 951.375 Å³
Starting moments: Σ|m| = 60 μB on 60 of 60 sites
SCF iter   1: F=-127084.386631 eV  dr2=2.14e3  M=-0.186 μB ∫|m|=14.687 μB
SCF iter   2: F=-128973.697023 eV  dr2=4.91e1  M=-0.009 μB ∫|m|=7.449 μB
SCF iter  11: F=-129000.228211 eV  dr2=2.22e-3  M=0.000 μB ∫|m|=0.052 μB
SCF iter  20: F=-129000.228971 eV  dr2=1.29e-9  M=0.000 μB ∫|m|=0.000 μB
SCF converged after 20 iterations
Magnetization: 0.0000 μB (164.0000 up, 164.0000 down)
Absolute magnetization: 0.0000 μB (∫|ρ↑−ρ↓|, with the PAW one-centre terms)
E sigma→0 (E₀):  -129000.228971 eV

Our DFT code, spin-polarised r²SCAN, polymorph S32, seeded moments: opposed 2 (some lines and columns)
Crystal: 60 atoms, lattice volume = 951.375 Å³
Starting moments: Σ|m| = 60 μB on 60 of 60 sites
SCF iter   1: F=-127089.909607 eV  dr2=2.13e3  M=0.509 μB ∫|m|=14.527 μB
SCF iter   2: F=-128973.925077 eV  dr2=4.90e1  M=-0.069 μB ∫|m|=7.056 μB
SCF iter  11: F=-129000.228449 eV  dr2=1.84e-3  M=0.000 μB ∫|m|=0.036 μB
SCF iter  20: F=-129000.228971 eV  dr2=1.67e-9  M=0.000 μB ∫|m|=0.000 μB
SCF converged after 20 iterations
Magnetization: 0.0000 μB (164.0000 up, 164.0000 down)
Absolute magnetization: 0.0001 μB (∫|ρ↑−ρ↓|, with the PAW one-centre terms)
E sigma→0 (E₀):  -129000.228971 eV

Our DFT code, spin-polarised r²SCAN, polymorph S36 (state S33), seeded moments: parallel (some lines and columns)
Crystal: 30 atoms, lattice volume = 496.907 Å³
Starting moments: Σ|m| = 30 μB on 30 of 30 sites
SCF iter   1: F=-63595.596915 eV  dr2=1.01e3  M=9.808 μB ∫|m|=9.967 μB
SCF iter   2: F=-64488.219458 eV  dr2=2.33e1  M=1.000 μB ∫|m|=2.812 μB
SCF iter  10: F=-64500.021215 eV  dr2=2.45e-4  M=0.000 μB ∫|m|=0.037 μB
SCF iter  19: F=-64500.021769 eV  dr2=3.04e-10  M=0.000 μB ∫|m|=0.000 μB
SCF converged after 19 iterations
Magnetization: 0.0000 μB (82.0000 up, 82.0000 down)
Absolute magnetization: 0.0000 μB (∫|ρ↑−ρ↓|, with the PAW one-centre terms)
E sigma→0 (E₀):  -64500.021769 eV

Our DFT code, spin-polarised r²SCAN, polymorph S36 (state S33), seeded moments: opposed 1 (some lines and columns)
Crystal: 30 atoms, lattice volume = 496.907 Å³
Starting moments: Σ|m| = 30 μB on 30 of 30 sites
SCF iter   1: F=-63625.405377 eV  dr2=9.77e2  M=0.890 μB ∫|m|=6.894 μB
SCF iter   2: F=-64488.622773 eV  dr2=2.21e1  M=-0.164 μB ∫|m|=3.865 μB
SCF iter  10: F=-64500.020837 eV  dr2=2.00e-3  M=0.000 μB ∫|m|=0.024 μB
SCF iter  19: F=-64500.021769 eV  dr2=2.43e-9  M=0.000 μB ∫|m|=0.000 μB
SCF converged after 19 iterations
Magnetization: 0.0000 μB (82.0000 up, 82.0000 down)
Absolute magnetization: 0.0000 μB (∫|ρ↑−ρ↓|, with the PAW one-centre terms)
E sigma→0 (E₀):  -64500.021769 eV

Our DFT code, spin-polarised r²SCAN, polymorph S36 (state S33), seeded moments: opposed 2 (some lines and columns)
Crystal: 30 atoms, lattice volume = 496.907 Å³
Starting moments: Σ|m| = 30 μB on 30 of 30 sites
SCF iter   1: F=-63591.850222 eV  dr2=1.01e3  M=0.236 μB ∫|m|=7.754 μB
SCF iter   2: F=-64488.407183 eV  dr2=2.26e1  M=0.029 μB ∫|m|=3.336 μB
SCF iter  11: F=-64500.021268 eV  dr2=4.50e-4  M=0.000 μB ∫|m|=0.017 μB
SCF iter  20: F=-64500.021769 eV  dr2=3.75e-10  M=0.000 μB ∫|m|=0.000 μB
SCF converged after 20 iterations
Magnetization: 0.0000 μB (82.0000 up, 82.0000 down)
Absolute magnetization: 0.0001 μB (∫|ρ↑−ρ↓|, with the PAW one-centre terms)
E sigma→0 (E₀):  -64500.021769 eV

Our DFT code, spin-polarised r²SCAN, polymorph S67 (state S54), seeded moments: parallel (some lines and columns)
Crystal: 60 atoms, lattice volume = 973.983 Å³
Starting moments: Σ|m| = 60 μB on 60 of 60 sites
SCF iter   1: F=-127262.063580 eV  dr2=1.94e3  M=19.363 μB ∫|m|=19.657 μB
SCF iter   2: F=-128977.183223 eV  dr2=4.58e1  M=1.077 μB ∫|m|=5.833 μB
SCF iter  10: F=-129000.328006 eV  dr2=4.06e-4  M=0.000 μB ∫|m|=0.070 μB
SCF iter  18: F=-129000.328562 eV  dr2=2.21e-9  M=0.000 μB ∫|m|=0.000 μB
SCF converged after 18 iterations
Magnetization: 0.0000 μB (164.0000 up, 164.0000 down)
Absolute magnetization: 0.0001 μB (∫|ρ↑−ρ↓|, with the PAW one-centre terms)
E sigma→0 (E₀):  -129000.328562 eV

Our DFT code, spin-polarised r²SCAN, polymorph S67 (state S54), seeded moments: opposed 1 (some lines and columns)
Crystal: 60 atoms, lattice volume = 973.983 Å³
Starting moments: Σ|m| = 60 μB on 60 of 60 sites
SCF iter   1: F=-127300.425787 eV  dr2=1.90e3  M=0.396 μB ∫|m|=14.505 μB
SCF iter   2: F=-128977.689481 eV  dr2=4.39e1  M=-0.067 μB ∫|m|=7.397 μB
SCF iter  10: F=-129000.327756 eV  dr2=1.38e-3  M=0.000 μB ∫|m|=0.064 μB
SCF iter  18: F=-129000.328562 eV  dr2=5.57e-9  M=0.000 μB ∫|m|=0.000 μB
SCF converged after 18 iterations
Magnetization: 0.0000 μB (164.0000 up, 164.0000 down)
Absolute magnetization: 0.0001 μB (∫|ρ↑−ρ↓|, with the PAW one-centre terms)
E sigma→0 (E₀):  -129000.328562 eV

Our DFT code, spin-polarised r²SCAN, polymorph S67 (state S54), seeded moments: opposed 2 (some lines and columns)
Crystal: 60 atoms, lattice volume = 973.983 Å³
Starting moments: Σ|m| = 60 μB on 60 of 60 sites
SCF iter   1: F=-127252.204091 eV  dr2=1.95e3  M=-0.409 μB ∫|m|=15.481 μB
SCF iter   2: F=-128978.035369 eV  dr2=4.38e1  M=-0.122 μB ∫|m|=6.728 μB
SCF iter  11: F=-129000.328476 eV  dr2=9.88e-5  M=0.000 μB ∫|m|=0.036 μB
SCF iter  20: F=-129000.328562 eV  dr2=4.60e-10  M=0.000 μB ∫|m|=0.000 μB
SCF converged after 20 iterations
Magnetization: 0.0000 μB (164.0000 up, 164.0000 down)
Absolute magnetization: 0.0000 μB (∫|ρ↑−ρ↓|, with the PAW one-centre terms)
E sigma→0 (E₀):  -129000.328562 eV

Our DFT code, spin-polarised r²SCAN, polymorph S7 (state S8), seeded moments: parallel (some lines and columns)
Crystal: 60 atoms, lattice volume = 948.883 Å³
Starting moments: Σ|m| = 60 μB on 60 of 60 sites
SCF iter   1: F=-127177.229556 eV  dr2=2.04e3  M=19.750 μB ∫|m|=19.945 μB
SCF iter   2: F=-128974.731816 eV  dr2=4.89e1  M=1.453 μB ∫|m|=5.706 μB
SCF iter  10: F=-129000.332260 eV  dr2=3.70e-3  M=0.000 μB ∫|m|=0.046 μB
SCF iter  19: F=-129000.333654 eV  dr2=2.64e-9  M=0.000 μB ∫|m|=0.000 μB
SCF converged after 19 iterations
Magnetization: 0.0000 μB (164.0000 up, 164.0000 down)
Absolute magnetization: 0.0000 μB (∫|ρ↑−ρ↓|, with the PAW one-centre terms)
E sigma→0 (E₀):  -129000.333654 eV

Our DFT code, spin-polarised r²SCAN, polymorph S7 (state S8), seeded moments: opposed 1 (some lines and columns)
Crystal: 60 atoms, lattice volume = 948.883 Å³
Starting moments: Σ|m| = 60 μB on 60 of 60 sites
SCF iter   1: F=-127194.378752 eV  dr2=2.02e3  M=-0.217 μB ∫|m|=14.603 μB
SCF iter   2: F=-128974.632084 eV  dr2=4.77e1  M=0.068 μB ∫|m|=7.503 μB
SCF iter  10: F=-129000.332093 eV  dr2=3.97e-3  M=0.000 μB ∫|m|=0.047 μB
SCF iter  19: F=-129000.333654 eV  dr2=3.01e-9  M=0.000 μB ∫|m|=0.000 μB
SCF converged after 19 iterations
Magnetization: 0.0000 μB (164.0000 up, 164.0000 down)
Absolute magnetization: 0.0001 μB (∫|ρ↑−ρ↓|, with the PAW one-centre terms)
E sigma→0 (E₀):  -129000.333654 eV

Our DFT code, spin-polarised r²SCAN, polymorph S7 (state S8), seeded moments: opposed 2 (some lines and columns)
Crystal: 60 atoms, lattice volume = 948.883 Å³
Starting moments: Σ|m| = 60 μB on 60 of 60 sites
SCF iter   1: F=-127176.096004 eV  dr2=2.04e3  M=-0.010 μB ∫|m|=15.163 μB
SCF iter   2: F=-128974.858257 eV  dr2=4.76e1  M=-0.182 μB ∫|m|=6.842 μB
SCF iter  11: F=-129000.333030 eV  dr2=8.95e-4  M=0.000 μB ∫|m|=0.021 μB
SCF iter  20: F=-129000.333654 eV  dr2=8.25e-10  M=0.000 μB ∫|m|=0.000 μB
SCF converged after 20 iterations
Magnetization: 0.0000 μB (164.0000 up, 164.0000 down)
Absolute magnetization: 0.0000 μB (∫|ρ↑−ρ↓|, with the PAW one-centre terms)
E sigma→0 (E₀):  -129000.333654 eV
